# A search for the first reaction for F1-1: Na4Tl2Zn12Ag3Hg3Au36

Its self-consistent runs, the preliminary ones and those for corrections included. Energies and band edges depend on the program, functional, cutoff and k-points
| Program | Functional | Cutoff (eV) | Cell | Å³/atom | k-points | Energy (eV) | Pressure (GPa) | Largest force (eV/Å) |
| --- | --- | --- | --- | --- | --- | --- | --- | --- |
| VASP | r2scan+rvv10 (spin) | 500 | Zn1Au1 | 15.577 | 14 | −58.32017 |  | 0.0000 |
| VASP | r2scan+rvv10 | 600 | Zn1Au1 | 15.433 | 35 | −58.35325 | 0.051 | 0.0000 |
| VASP | r2scan+rvv10 (spin) | 500 | Zn1Au1 | 15.433 | 60 | −58.35395 |  | 0.0000 |
| VASP | r2scan+rvv10 | 500 | Zn1Au1 | 15.433 | 60 | −58.35395 |  | 0.0000 |
| VASP | r2scan+rvv10 | 600 | Zn1Au1 | 15.433 | 140 | −58.36257 | −0.174 | 0.0000 |
| VASP | r2scan+rvv10 (spin) | 500 | Zn4Au12 | 16.820 | 8 | −629.19982 |  | 0.0458 |
| VASP | r2scan+rvv10 | 600 | Zn4Au12 | 16.355 | 12 | −629.49944 | −0.130 | 0.0105 |
| VASP | r2scan+rvv10 (spin) | 500 | Zn4Au12 | 16.355 | 27 | −629.42991 |  | 0.0326 |
| VASP | r2scan+rvv10 | 500 | Zn4Au12 | 16.355 | 27 | −629.42991 |  | 0.0357 |
| VASP | r2scan+rvv10 | 600 | Zn4Au12 | 16.355 | 42 | −629.50328 | 0.212 | 0.0704 |
| VASP | r2scan+rvv10 (spin) | 500 | Tl1Hg3 | 27.363 | 8 | −198.65180 |  | 0.0000 |
| VASP | r2scan+rvv10 | 600 | Tl1Hg3 | 26.381 | 10 | −198.79467 | 0.054 | 0.0000 |
| VASP | r2scan+rvv10 (spin) | 500 | Tl1Hg3 | 26.381 | 19 | −198.78901 |  | 0.0000 |
| VASP | r2scan+rvv10 | 500 | Tl1Hg3 | 26.381 | 19 | −198.78901 |  | 0.0000 |
| VASP | r2scan+rvv10 | 600 | Tl1Hg3 | 26.381 | 56 | −198.81708 | −0.273 | 0.0000 |
| VASP | r2scan+rvv10 (spin) | 500 | Au2Zn1Ag1 | 16.673 | 16 | −126.71312 |  | 0.0466 |
| VASP | r2scan+rvv10 | 600 | Au2Zn1Ag1 | 16.256 | 18 | −126.76081 | −0.077 | 0.0013 |
| VASP | r2scan+rvv10 (spin) | 500 | Au2Zn1Ag1 | 16.256 | 50 | −126.73096 |  | 0.0316 |
| VASP | r2scan+rvv10 | 500 | Au2Zn1Ag1 | 16.256 | 50 | −126.73096 |  | 0.0259 |
| VASP | r2scan+rvv10 | 600 | Au2Zn1Ag1 | 16.256 | 165 | −126.76214 | −0.031 | 0.0093 |
| VASP | r2scan+rvv10 (spin) | 500 | Au8Hg1Na3 | 20.239 | 5 | −457.23284 |  | 0.1447 |
| VASP | r2scan+rvv10 | 600 | Au8Hg1Na3 | 19.809 | 8 | −457.14643 | 0.013 | 0.0211 |
| VASP | r2scan+rvv10 (spin) | 500 | Au8Hg1Na3 | 19.809 | 16 | −457.27569 |  | 0.1457 |
| VASP | r2scan+rvv10 | 500 | Au8Hg1Na3 | 19.809 | 16 | −457.27568 |  | 0.1450 |
| VASP | r2scan+rvv10 | 600 | Au8Hg1Na3 | 19.809 | 28 | −457.25711 | −0.215 | 0.1474 |
| VASP | r2scan+rvv10 (spin) | 500 | Na3Tl1Au8 | 20.520 | 5 | −460.97585 |  | 0.1210 |
| VASP | r2scan+rvv10 | 600 | Na3Tl1Au8 | 20.190 | 8 | −460.97087 | −0.014 | 0.0070 |
| VASP | r2scan+rvv10 (spin) | 500 | Na3Tl1Au8 | 20.190 | 16 | −461.01485 |  | 0.2136 |
| VASP | r2scan+rvv10 | 500 | Na3Tl1Au8 | 20.190 | 16 | −461.01484 |  | 0.2131 |
| VASP | r2scan+rvv10 | 600 | Na3Tl1Au8 | 20.190 | 28 | −460.99208 | −0.276 | 0.2528 |
| VASP | r2scan+rvv10 | 600 | Na3Tl1Au8 | 20.055 | 28 | −461.06790 | 0.045 | 0.0168 |
| VASP | r2scan+rvv10 (spin) | 500 | Na2Au4 | 20.309 | 8 | −206.28670 |  | 0.0000 |
| VASP | r2scan+rvv10 | 600 | Na2Au4 | 19.809 | 8 | −206.32498 | 0.049 | 0.0000 |
| VASP | r2scan+rvv10 (spin) | 500 | Na2Au4 | 19.809 | 16 | −206.42751 |  | 0.0000 |
| VASP | r2scan+rvv10 | 500 | Na2Au4 | 19.809 | 16 | −206.42750 |  | 0.0000 |
| VASP | r2scan+rvv10 | 600 | Na2Au4 | 19.809 | 20 | −206.40251 | −0.011 | 0.0000 |
| VASP | r2scan+rvv10 (spin) | 500 | Au2Tl2 | 24.145 | 20 | −204.35172 |  | 0.1104 |
| VASP | r2scan+rvv10 | 600 | Au2Tl2 | 23.017 | 28 | −204.34654 | 0.014 | 0.0062 |
| VASP | r2scan+rvv10 (spin) | 500 | Au2Tl2 | 23.017 | 84 | −204.21382 |  | 0.1192 |
| VASP | r2scan+rvv10 | 500 | Au2Tl2 | 23.017 | 84 | −204.21381 |  | 0.1165 |
| VASP | r2scan+rvv10 | 600 | Au2Tl2 | 23.017 | 342 | −204.23861 | 0.277 | 0.0859 |
| VASP | r2scan+rvv10 (spin) | 500 | Zn1Au2 | 16.460 | 26 | −107.83384 |  | 0.0785 |
| VASP | r2scan+rvv10 | 600 | Zn1Au2 | 16.029 | 40 | −107.86064 | −0.003 | 0.0034 |
| VASP | r2scan+rvv10 (spin) | 500 | Zn1Au2 | 16.029 | 93 | −107.83729 |  | 0.0024 |
| VASP | r2scan+rvv10 | 500 | Zn1Au2 | 16.029 | 93 | −107.83729 |  | 0.0006 |
| VASP | r2scan+rvv10 | 600 | Zn1Au2 | 16.029 | 363 | −107.86484 | 0.148 | 0.0042 |
| VASP | r2scan+rvv10 (spin) | 500 | Zn8Au24 | 16.818 | 6 | −1258.71088 |  | 0.0884 |
| VASP | r2scan+rvv10 | 600 | Zn8Au24 | 16.375 | 6 | −1259.00347 | 0.009 | 0.0092 |
| VASP | r2scan+rvv10 (spin) | 500 | Zn8Au24 | 16.375 | 10 | −1259.09262 |  | 0.0616 |
| VASP | r2scan+rvv10 | 500 | Zn8Au24 | 16.375 | 10 | −1259.09263 |  | 0.0634 |
| VASP | r2scan+rvv10 | 600 | Zn8Au24 | 16.375 | 18 | −1259.03930 | 0.037 | 0.0325 |
| VASP | r2scan+rvv10 (spin) | 500 | Hg10Tl2 | 27.509 | 8 | −592.47629 |  | 0.0950 |
| VASP | r2scan+rvv10 | 600 | Hg10Tl2 | 25.748 | 12 | −592.23804 | 0.053 | 0.0171 |
| VASP | r2scan+rvv10 | 600 | Hg10Tl2 | 25.415 | 10 | −592.83770 | −0.056 | 0.0096 |
| VASP | r2scan+rvv10 (spin) | 500 | Hg10Tl2 | 25.415 | 24 | −592.24160 |  | 0.0396 |
| VASP | r2scan+rvv10 | 500 | Hg10Tl2 | 25.415 | 24 | −592.24159 |  | 0.0395 |
| VASP | r2scan+rvv10 | 600 | Hg10Tl2 | 25.415 | 36 | −592.29709 | 0.648 | 0.0475 |
| VASP | r2scan+rvv10 | 600 | Hg10Tl2 | 25.792 | 36 | −592.49073 | 0.061 | 0.0046 |
| VASP | r2scan+rvv10 (spin) | 500 | Na1Tl1Au4 | 20.816 | 8 | −254.58607 |  | 0.0845 |
| VASP | r2scan+rvv10 | 600 | Na1Tl1Au4 | 20.453 | 8 | −254.61597 | 0.058 | 0.0092 |
| VASP | r2scan+rvv10 (spin) | 500 | Na1Tl1Au4 | 20.453 | 16 | −254.63112 |  | 0.0478 |
| VASP | r2scan+rvv10 | 500 | Na1Tl1Au4 | 20.453 | 16 | −254.63111 |  | 0.0500 |
| VASP | r2scan+rvv10 | 600 | Na1Tl1Au4 | 20.453 | 20 | −254.65794 | −0.441 | 0.0741 |
| VASP | r2scan+rvv10 (spin) | 500 | Au2Tl6 | 27.401 | 11 | −414.38655 |  | 0.1940 |
| VASP | r2scan+rvv10 | 600 | Au2Tl6 | 26.396 | 15 | −414.83175 | −0.023 | 0.0094 |
| VASP | r2scan+rvv10 | 600 | Au2Tl6 | 26.396 | 52 | −414.67992 | 0.277 | 0.0635 |
| VASP | r2scan+rvv10 | 600 | Au2Tl6 | 26.418 | 52 | −414.74492 | −0.029 | 0.0060 |
| VASP | r2scan+rvv10 (spin) | 500 | Au9Zn4 | 16.560 | 8 | −480.63650 |  | 0.0918 |
| VASP | r2scan+rvv10 | 600 | Au9Zn4 | 16.199 | 11 | −480.75786 | −0.014 | 0.0033 |
| VASP | r2scan+rvv10 (spin) | 500 | Au9Zn4 | 16.199 | 28 | −480.82172 |  | 0.0727 |
| VASP | r2scan+rvv10 | 500 | Au9Zn4 | 16.199 | 28 | −480.82172 |  | 0.0620 |
| VASP | r2scan+rvv10 | 600 | Au9Zn4 | 16.199 | 50 | −480.85852 | 0.087 | 0.0769 |
| VASP | r2scan+rvv10 (spin) | 500 | Tl2Hg4Au2 | 24.692 | 15 | −399.08031 |  | 0.0841 |
| VASP | r2scan+rvv10 | 600 | Tl2Hg4Au2 | 23.742 | 17 | −399.30824 | 0.020 | 0.0079 |
| VASP | r2scan+rvv10 (spin) | 500 | Tl2Hg4Au2 | 23.742 | 44 | −399.11838 |  | 0.0522 |
| VASP | r2scan+rvv10 | 500 | Tl2Hg4Au2 | 23.742 | 44 | −399.11838 |  | 0.0509 |
| VASP | r2scan+rvv10 | 600 | Tl2Hg4Au2 | 23.742 | 84 | −399.15411 | 0.517 | 0.0647 |
